# The insertion of one atom for S9: RbYbAu3

Its self-consistent runs, the preliminary ones and those for corrections included. Energies and band edges depend on the cutoff and k-points, and different programs and functionals share no zero. VASP's pressures are less well converged than its energies
| Program | Functional | Cutoff (eV) | Cell | Å³/atom | k-points | Energy (eV) | Pressure (GPa) | Largest force (eV/Å) |
| --- | --- | --- | --- | --- | --- | --- | --- | --- |
| VASP | r2scan+rvv10 | 600 | Rb2Yb2Au6H1 | 26.139 | 21 | −407.02093 | −0.481 | 0.0977 |
| VASP | r2scan+rvv10 (spin) | 600 | Rb2Yb2Au6H1 | 26.139 | 21 | −407.02081 | −0.556 | 0.0987 |
| VASP | r2scan+rvv10 (spin) | 600 | Rb2Yb2Au6H1 | 26.139 | 21 | −407.02083 | −0.378 | 0.0994 |
| VASP | r2scan+rvv10 | 600 | Rb2Yb2Au6H1 | 25.457 | 21 | −407.06779 | 0.022 | 0.0160 |
| VASP | r2scan+rvv10 | 600 | Rb2Yb2Au6H1 | 28.056 | 21 | −406.37246 | −0.467 | 0.4365 |
| VASP | r2scan+rvv10 (spin) | 600 | Rb2Yb2Au6H1 | 28.056 | 21 | −406.37206 | 0.145 | 0.4174 |
| VASP | r2scan+rvv10 (spin) | 600 | Rb2Yb2Au6H1 | 28.056 | 21 | −406.37234 | 0.055 | 0.4180 |
| VASP | r2scan+rvv10 | 600 | Rb2Yb2Au6H1 | 27.436 | 21 | −406.41536 | −0.034 | 0.0373 |
| VASP | r2scan+rvv10 | 600 | Rb2Yb2Au6H1 | 25.890 | 21 | −407.06238 | 0.030 | 0.0046 |
| VASP | r2scan+rvv10 | 600 | Rb2Yb2Au6H1 | 25.890 | 50 | −407.05540 | 0.031 | 0.0437 |
| VASP | r2scan+rvv10 | 600 | Rb2Yb2Au6 | 31.144 | 21 | −403.46921 | −0.027 | 0.0095 |
| VASP | r2scan+rvv10 | 600 | Rb2Yb2Au6 | 31.144 | 50 | −403.47595 | −0.331 | 0.0697 |
| VASP | r2scan+rvv10 | 600 | Rb2Yb2Au6 | 30.832 | 21 | −403.47155 | −0.091 | 0.0297 |
| VASP | r2scan+rvv10 | 600 | Rb2Yb2Au6 | 30.832 | 50 | −403.47802 | −0.046 | 0.0599 |
